# More states and competing phases in DFT: MgAlAt5

DFT here is VASP in r²SCAN+rVV10.

Al, as DFT relaxed it:
Fm-3m; a 3.976, b 3.976, c 3.976, α 90.0, β 90.0, γ 90.0
Al 4a 0.000 0.000 0.000
Al has 12 neighbours at 2.81 Å.

The relaxation of Al on the coarser k-mesh, printed by the script:
step  energy/eV  volume/Å³  force/(eV/Å)  pressure/GPa  cycles
   1   -6.65716      15.92             0        -1.198       8
   2   -6.65804     15.712             0         0.043       8

VASP's OSZICAR for Al, on the final 14×14×14 k-mesh:
       N       E                     dE             d eps       ncg     rms          rms(c)
DAV:   1    -0.666797139243E+01   -0.66680E+01   -0.21245E-01  6272   0.112E+00    0.170E+00
DAV:   2    -0.666848075630E+01   -0.50936E-03   -0.32603E-04  5760   0.739E-02    0.112E+00
DAV:   3    -0.666880658288E+01   -0.32583E-03   -0.14007E-04  5920   0.380E-02    0.122E-01
DAV:   4    -0.666878195014E+01    0.24633E-04   -0.93949E-07  3520   0.297E-03    0.248E-02
DAV:   5    -0.666877769966E+01    0.42505E-05   -0.28330E-07  5888   0.126E-03    0.680E-03
DAV:   6    -0.666877617913E+01    0.15205E-05   -0.37359E-09  2768   0.187E-04    0.118E-03
DAV:   7    -0.666877595399E+01    0.22513E-06   -0.19498E-10  2576   0.584E-05
   1 F= -.66687760E+01 E0= -.66677903E+01  d E =-.197132E-02

